# Thermal expansion and heat capacity: TiMn2Se4O2, polymorph F1

The nominal charges in TiMn2Se4O2 are Ti +4, Mn +4, Se -2 and O -2.

Thermal expansion and heat capacity of polymorph F1, from harmonic phonons in the learned potential
Polymorph F1's values are those of ordering F1-1 (P2_1, 18 atoms) alone. It stands for 100% of the weight at 300 K, which is its own and that of any other orderings that weren't calculated and are assigned to it. It is periodic, so disorder among the sites isn't included.
| At 300 K | Value | Error bar | The bar covers |
| --- | --- | --- | --- |
| Volume expansion, first order (10⁻⁶/K) | 23.2 | ±3.5 | supercell, mesh and strain; the two theories |
| Volume expansion, quasi-harmonic over volume (10⁻⁶/K) | 26.7 | ±3.5 | the two theories; the fit's range |
| Grüneisen parameter, αBV/Cv | 0.67 | ±0.10 | supercell, mesh and strain; the two theories |
| Cp (J/(K mol of atoms)) | 22.20 | ±0.04 | supercell, mesh and strain; the expansion's bar |
| Vibrational entropy (J/(K mol of atoms)) | 30.90 | ±0.01 | supercell, mesh and strain |
| Static bulk modulus (GPa) | 55.5 | ±0.1 | supercell, mesh and strain |
| Bulk modulus, quasi-harmonic over volume (GPa) | 51.9 | ±0.8 | the fit's range |
| Cp (J/(g K)) | 0.395 | ±0.001 | supercell, mesh and strain; the expansion's bar |
| Debye temperature of the hot limit, from the mean square frequency (K) | 517 | not calculated | nothing |

Linear expansion of F1 at 300 K, to first order (10⁻⁶/K)
| Run | Along a | Along b | Along c | Least principal value | Middle | Greatest |
| --- | --- | --- | --- | --- | --- | --- |
| Main | 3.2 | 11.8 | 8.7 | 2.6 | 8.7 | 11.8 |
| Repeated with other settings | 3.5 | 12.0 | 8.5 | 2.9 | 8.5 | 12.0 |

Against temperature
| T (K) | Volume expansion, first order (10⁻⁶/K) | Volume expansion, quasi-harmonic over volume (10⁻⁶/K) | Cp, first order (J/(g K)) | Bulk modulus, quasi-harmonic over volume (GPa) |
| --- | --- | --- | --- | --- |
| 100 | 13.8 | 15.4 | 0.245 | 53.9 |
| 200 | 20.9 | 23.4 | 0.353 | 53.0 |
| 300 | 23.2 | 26.7 | 0.395 | 51.9 |
| 400 | 24.2 | 28.8 | 0.415 | 50.8 |
| 600 | 24.9 | 32.1 | 0.433 | 48.5 |
| 900 | 25.3 | 37.3 | 0.444 | 44.7 |

Sources of the error bar on the first-order volume expansion of F1, added in quadrature
| Source | Arithmetic | Change (10⁻⁶/K) |
| --- | --- | --- |
| supercell, mesh and strain | 23.48 − 23.18 | 0.30 |
| the two theories | 26.69 − 23.18 | 3.51 |

Limits and warnings
No bar covers anharmonicity beyond the quasi-harmonic level or the functional's error.
The potential has no spins, so magnetic order, its heat capacity and its coupling to the lattice are left out.
No separate long-range electric term is added to the phonons, so the splitting of longitudinal from transverse optical modes is missing at Γ and rough near it.
Values above room temperature assume that the phase survives.

Wall time and hardware
The relaxation and the phonons at rest, under strain and at each volume, with their tests, in the learned potential, for F1 (18 atoms in the cell): 51 s on one H100 and 20 CPU cores, both shared with up to five other calculations.
